# Local structure and the atoms' vibrations: Mg2SbP3O12, polymorph S4

The nominal charges in Mg2SbP3O12 are Mg +2, Sb +5, P +5 and O -2.

Local structure and the atoms' vibrations of polymorph S4: near contacts, from the learned potential's harmonic phonons
| Pair | Contacts in the primitive cell | Mean length (Å) | Static variance (Å²) | Thermal σ² at 20 K (Å²) | At 300 K | Range of lengths (Å) | Range of σ² at 300 K |
| --- | --- | --- | --- | --- | --- | --- | --- |
| Mg–O | 20 | 2.029 | 0.0110 | 0.0040 | 0.0065 | 1.918 to 2.177 | 0.0036 to 0.0116 |
| P–O | 24 | 1.531 | 0.0007 | 0.0015 | 0.0016 | 1.476 to 1.553 | 0.0013 to 0.0017 |
| Sb–O | 12 | 1.944 | 0.0001 | 0.0018 | 0.0022 | 1.928 to 1.952 | 0.0020 to 0.0022 |

The atoms' vibrations in S4, where β is the reduced partition function ratio for a nominal isotope one unit heavier than the element's mean mass
| Element | Kinetic energy at 300 K (meV) | Mean force constant (N/m) | 1000 ln β per mass unit at 300 K | At 600 K |
| --- | --- | --- | --- | --- |
| O | 62.59 | 391 | 54.17 | 16.14 |
| Mg | 48.46 | 203 | 14.80 | 3.93 |
| P | 71.85 | 1085 | 40.01 | 12.18 |
| Sb | 45.16 | 680 | 2.01 | 0.54 |

Limits and warnings
The motion is harmonic, so the peaks are symmetric. These values have no error bar of their own.
For Mg in S4 50% of the rms force isn't harmonic at 600 K, so that element's motion is rough from there.
No separate long-range electric term is added to the phonons, so the splitting of longitudinal from transverse optical modes is missing at Γ and rough near it.

Wall time and hardware
The phonons, the pair distributions and the neutron spectra together, in the learned potential, for S4 (36 atoms in the cell): 54 s on one H100 and 20 CPU cores, both shared with up to five other calculations.
